# The search for the structures of CrGaS3O12 (part 2 of 2)

The nominal charges in CrGaS3O12 are Cr +3, Ga +3, S +6 and O -2. A search relaxed 27785 starts, in cells of up to 51 atoms, and found 2713 distinct states, numbered from the lowest. These energies come from a learned interatomic potential, not from DFT, and are for static structures at zero pressure. They are in meV per atom above the lowest state. A structure is given by its space group, its conventional cell in Å and degrees, and one atom of each site, with its Wyckoff position and fractional coordinates. Wave vectors and meshes refer to the primitive cell that was calculated, which isn't always the one printed. An atom's neighbours are those within 1.2 times the distance of its nearest, with each distance scaled by the two atoms' covalent radii, and any within the sum of those radii.

## The low-lying structures

S42, with 17 atoms in the cell that was calculated:
P1; a 4.794, b 6.137, c 7.712, α 77.6, β 83.6, γ 85.8
Cr 0.794 0.362 0.382
Ga 0.196 0.751 0.756
S 0.254 0.264 0.666
S 0.729 0.835 0.495
S 0.342 0.441 0.104
O 0.843 0.842 0.665
O 0.429 0.786 0.541
O 0.041 0.401 0.162
O 0.340 0.663 0.971
O 0.231 0.051 0.796
O 0.475 0.493 0.255
O 0.113 0.443 0.749
O 0.486 0.267 0.031
O 0.120 0.244 0.509
O 0.750 0.048 0.368
O 0.551 0.310 0.613
O 0.877 0.663 0.412
Cr has 6 O at 1.94–2.00 Å; Ga has 5 O at 1.83–1.98 Å; S has 4 O at 1.42–1.52 Å.
Volume 12.94 Å³/atom. Energy +44.9 meV/atom.

S43, with 34 atoms in the cell that was calculated:
P-1; a 4.823, b 4.995, c 18.862, α 87.8, β 86.5, γ 61.2
Cr 1h 0.500 0.500 0.500
Cr 1c 0.000 0.500 0.000
Ga 2i 0.923 0.146 0.750
S 2i 0.216 0.560 0.749
S 2i 0.853 0.844 0.416
S 2i 0.309 0.841 0.084
O 2i 0.792 0.598 0.444
O 2i 0.162 0.790 0.439
O 2i 0.601 0.146 0.438
O 2i 0.622 0.786 0.056
O 2i 0.253 0.592 0.062
O 2i 0.062 0.140 0.060
O 2i 0.035 0.233 0.297
O 2i 0.481 0.628 0.291
O 2i 0.860 0.831 0.339
O 2i 0.737 0.235 0.204
O 2i 0.898 0.629 0.210
O 2i 0.313 0.839 0.161
Cr has 6 O at 1.95–1.99 Å; Ga has 6 O at 1.91–2.04 Å; S has 4 O at 1.46–1.48 Å.
Volume 11.69 Å³/atom. Energy +45.1 meV/atom.

S44, with 51 atoms in the cell that was calculated:
P1; a 4.915, b 4.946, c 28.240, α 89.8, β 88.9, γ 64.0
Cr 0.004 0.958 0.716
Cr 0.717 0.572 0.382
Cr 0.365 0.258 0.049
Ga 0.690 0.615 0.881
Ga 0.338 0.266 0.550
Ga 0.042 0.928 0.215
S 0.642 0.607 0.767
S 0.040 0.968 0.901
S 0.727 0.613 0.997
S 0.354 0.218 0.435
S 0.990 0.911 0.531
S 0.365 0.308 0.665
S 0.006 0.906 0.101
S 0.392 0.282 0.234
S 0.079 0.926 0.330
O 0.281 0.707 0.875
O 0.057 0.483 0.002
O 0.096 0.972 0.950
O 0.749 0.955 0.891
O 0.773 0.726 0.731
O 0.253 0.636 0.670
O 0.664 0.544 0.949
O 0.756 0.279 0.762
O 0.236 0.190 0.702
O 0.309 0.748 0.765
O 0.727 0.675 0.814
O 0.018 0.240 0.875
O 0.999 0.855 0.482
O 0.699 0.166 0.667
O 0.709 0.933 0.556
O 0.998 0.201 0.543
O 0.488 0.347 0.400
O 0.950 0.254 0.336
O 0.276 0.244 0.619
O 0.485 0.890 0.429
O 0.946 0.798 0.365
O 0.025 0.348 0.430
O 0.417 0.284 0.483
O 0.245 0.673 0.557
O 0.634 0.021 0.208
O 0.409 0.795 0.335
O 0.446 0.283 0.283
O 0.101 0.269 0.224
O 0.134 0.028 0.064
O 0.600 0.941 0.002
O 0.015 0.859 0.282
O 0.134 0.576 0.097
O 0.595 0.485 0.032
O 0.675 0.035 0.097
O 0.079 0.986 0.147
O 0.372 0.554 0.208
Cr has 6 O at 1.96–1.99 Å; Ga has 5 O at 1.85–1.96 Å; S has 4 O at 1.41–1.50 Å.
Volume 12.10 Å³/atom. Energy +45.2 meV/atom.

S45, with 34 atoms in the cell that was calculated:
C2/c; a 4.821, b 8.749, c 18.859, α 90.0, β 93.6, γ 90.0
Cr 4c 0.750 0.250 0.500
Ga 4e 0.000 0.415 0.250
S 4e 0.500 0.378 0.750
S 8f 0.229 0.420 0.416
O 8f 0.947 0.391 0.438
O 8f 0.412 0.293 0.441
O 8f 0.834 0.067 0.443
O 8f 0.851 0.225 0.296
O 8f 0.209 0.028 0.291
O 8f 0.228 0.425 0.339
Cr has 6 O at 1.96–1.98 Å; Ga has 6 O at 1.91–2.03 Å; S has 4 O at 1.46–1.48 Å.
Volume 11.67 Å³/atom. Energy +45.3 meV/atom.

S46, with 34 atoms in the cell that was calculated:
C2; a 4.818, b 8.746, c 18.834, α 90.0, β 90.1, γ 90.0
Cr 4c 0.310 0.274 0.750
Ga 2b 0.000 0.441 0.500
Ga 2a 0.000 0.093 0.000
S 2b 0.000 0.148 0.500
S 2a 0.500 0.301 0.000
S 4c 0.810 0.103 0.834
S 4c 0.809 0.445 0.666
O 4c 0.528 0.130 0.807
O 4c 0.994 0.228 0.811
O 4c 0.412 0.454 0.809
O 4c 0.095 0.417 0.689
O 4c 0.631 0.319 0.690
O 4c 0.207 0.093 0.692
O 4c 0.661 0.403 0.954
O 4c 0.301 0.206 0.959
O 4c 0.792 0.102 0.911
O 4c 0.802 0.053 0.541
O 4c 0.161 0.250 0.546
O 4c 0.794 0.450 0.588
Cr has 6 O at 1.96–1.99 Å; Ga has 6 O at 1.91–2.03 Å; S has 4 O at 1.46–1.48 Å.
Volume 11.67 Å³/atom. Energy +45.5 meV/atom.

S47, with 34 atoms in the cell that was calculated:
P1; a 7.939, b 7.954, c 8.873, α 89.1, β 63.5, γ 60.5
Cr 0.257 0.369 0.112
Cr 0.639 0.665 0.032
Ga 0.008 0.991 0.942
Ga 0.643 0.172 0.539
S 0.471 0.955 0.819
S 0.818 0.299 0.746
S 0.155 0.544 0.822
S 0.549 0.070 0.224
S 0.120 0.807 0.236
S 0.810 0.385 0.246
O 0.951 0.201 0.107
O 0.679 0.115 0.064
O 0.015 0.853 0.127
O 0.946 0.466 0.237
O 0.196 0.600 0.251
O 0.313 0.205 0.269
O 0.076 0.750 0.806
O 0.326 0.885 0.833
O 0.996 0.131 0.771
O 0.969 0.513 0.900
O 0.645 0.453 0.919
O 0.567 0.983 0.644
O 0.653 0.802 0.844
O 0.695 0.219 0.718
O 0.256 0.507 0.933
O 0.912 0.375 0.610
O 0.344 0.144 0.950
O 0.325 0.402 0.650
O 0.623 0.860 0.183
O 0.310 0.831 0.160
O 0.622 0.535 0.226
O 0.957 0.944 0.410
O 0.576 0.112 0.366
O 0.718 0.351 0.418
Cr has 5 or 6 O at 1.91–1.99 Å; Ga has 6 O at 1.88–1.99 Å; S has 4 O at 1.41–1.50 Å.
Volume 12.38 Å³/atom. Energy +45.7 meV/atom.

S48, with 34 atoms in the cell that was calculated:
P1; a 4.904, b 4.945, c 19.046, α 91.2, β 95.2, γ 117.1
Cr 0.001 0.001 0.000
Cr 0.499 0.999 0.500
Ga 0.422 0.343 0.750
Ga 0.578 0.657 0.250
S 0.765 0.968 0.735
S 0.235 0.031 0.265
S 0.379 0.679 0.083
S 0.793 0.635 0.417
S 0.623 0.323 0.917
S 0.205 0.363 0.583
O 0.126 0.737 0.053
O 0.675 0.911 0.063
O 0.317 0.370 0.059
O 0.112 0.707 0.442
O 0.735 0.890 0.438
O 0.571 0.353 0.444
O 0.877 0.265 0.947
O 0.328 0.091 0.937
O 0.686 0.632 0.941
O 0.886 0.291 0.558
O 0.264 0.108 0.562
O 0.427 0.646 0.556
O 0.452 0.252 0.220
O 0.958 0.827 0.215
O 0.387 0.702 0.160
O 0.154 0.180 0.318
O 0.386 0.850 0.295
O 0.759 0.593 0.340
O 0.547 0.748 0.780
O 0.041 0.171 0.785
O 0.615 0.300 0.840
O 0.844 0.818 0.682
O 0.615 0.151 0.705
O 0.240 0.405 0.660
Cr has 6 O at 1.94–2.01 Å; Ga has 5 O at 1.86–1.95 Å; S has 4 O at 1.42–1.49 Å.
Volume 12.02 Å³/atom. Energy +45.9 meV/atom.

S49, with 17 atoms in the cell that was calculated:
P1; a 4.893, b 4.948, c 9.703, α 97.4, β 95.7, γ 117.1
Cr 0.342 0.642 0.155
Ga 0.341 0.136 0.655
S 0.074 0.054 0.320
S 0.676 0.751 0.625
S 0.609 0.227 0.988
O 0.525 0.922 0.565
O 0.552 0.492 0.028
O 0.970 0.975 0.725
O 0.736 0.568 0.519
O 0.748 0.969 0.268
O 0.386 0.954 0.036
O 0.570 0.153 0.834
O 0.292 0.322 0.267
O 0.933 0.312 0.044
O 0.127 0.788 0.280
O 0.127 0.140 0.475
O 0.464 0.557 0.714
Cr has 6 O at 1.95–1.99 Å; Ga has 5 O at 1.86–1.96 Å; S has 4 O at 1.42–1.49 Å.
Volume 12.00 Å³/atom. Energy +45.9 meV/atom.

S50, with 34 atoms in the cell that was calculated:
P1; a 4.893, b 4.948, c 18.918, α 89.9, β 89.9, γ 62.9
Cr 0.857 0.937 0.996
Cr 0.131 0.073 0.496
Ga 0.659 0.671 0.746
Ga 0.339 0.327 0.246
S 0.007 0.042 0.761
S 0.995 0.953 0.261
S 0.196 0.274 0.079
S 0.466 0.414 0.413
S 0.520 0.598 0.914
S 0.797 0.729 0.579
O 0.505 0.217 0.057
O 0.135 0.029 0.053
O 0.958 0.572 0.056
O 0.215 0.350 0.437
O 0.758 0.178 0.440
O 0.407 0.719 0.437
O 0.212 0.658 0.938
O 0.586 0.846 0.936
O 0.756 0.306 0.940
O 0.045 0.790 0.552
O 0.497 0.966 0.557
O 0.852 0.424 0.557
O 0.240 0.722 0.216
O 0.739 0.136 0.212
O 0.185 0.263 0.157
O 0.124 0.149 0.292
O 0.896 0.812 0.314
O 0.484 0.409 0.336
O 0.111 0.178 0.814
O 0.874 0.848 0.792
O 0.517 0.585 0.836
O 0.764 0.275 0.717
O 0.261 0.856 0.712
O 0.813 0.737 0.656
Cr has 6 O at 1.94–2.01 Å; Ga has 5 O at 1.86–1.96 Å; S has 4 O at 1.42–1.49 Å.
Volume 11.99 Å³/atom. Energy +46.0 meV/atom.

S51, with 34 atoms in the cell that was calculated:
P1; a 7.947, b 7.956, c 8.859, α 89.1, β 63.5, γ 60.4
Cr 0.010 0.989 0.945
Cr 0.260 0.366 0.111
Ga 0.645 0.168 0.538
Ga 0.642 0.660 0.029
S 0.477 0.951 0.818
S 0.818 0.298 0.745
S 0.157 0.541 0.821
S 0.551 0.065 0.223
S 0.124 0.804 0.237
S 0.812 0.384 0.243
O 0.954 0.202 0.101
O 0.680 0.113 0.064
O 0.018 0.850 0.129
O 0.949 0.463 0.237
O 0.201 0.597 0.251
O 0.316 0.201 0.269
O 0.080 0.745 0.803
O 0.333 0.880 0.831
O 0.997 0.129 0.767
O 0.970 0.511 0.900
O 0.646 0.451 0.920
O 0.576 0.976 0.642
O 0.656 0.800 0.846
O 0.694 0.221 0.718
O 0.256 0.505 0.934
O 0.909 0.377 0.610
O 0.348 0.141 0.948
O 0.328 0.395 0.650
O 0.627 0.855 0.179
O 0.315 0.828 0.160
O 0.625 0.536 0.224
O 0.962 0.942 0.411
O 0.579 0.105 0.366
O 0.720 0.346 0.414
Cr has 5 or 6 O at 1.91–2.00 Å; Ga has 6 O at 1.90–1.99 Å; S has 4 O at 1.41–1.50 Å.
Volume 12.37 Å³/atom. Energy +46.1 meV/atom.

S52, with 34 atoms in the cell that was calculated:
R-3; a 8.128, b 8.128, c 23.490, α 90.0, β 90.0, γ 120.0
Cr 3b 0.333 0.667 0.167
Cr 3a 0.000 0.000 0.000
Ga 6c 0.667 0.333 0.028
S 18f 0.317 0.947 0.068
O 18f 0.706 0.551 0.072
O 18f 0.133 0.523 0.027
O 18f 0.366 0.473 0.209
O 18f 0.540 0.425 0.282
Cr has 6 O at 1.97–1.99 Å; Ga has 6 O at 1.94–1.95 Å; S has 4 O at 1.45–1.48 Å.
Volume 13.18 Å³/atom. Energy +46.5 meV/atom.

S53, with 34 atoms in the cell that was calculated:
P1; a 4.841, b 4.971, c 18.929, α 89.2, β 85.9, γ 61.9
Cr 0.517 0.486 0.502
Cr 0.992 0.516 0.000
Ga 0.937 0.134 0.751
Ga 0.085 0.846 0.251
S 0.235 0.548 0.752
S 0.759 0.458 0.240
S 0.876 0.823 0.418
S 0.294 0.867 0.084
S 0.158 0.149 0.585
S 0.690 0.165 0.917
O 0.618 0.767 0.446
O 0.177 0.579 0.439
O 0.822 0.125 0.442
O 0.611 0.805 0.057
O 0.237 0.615 0.063
O 0.056 0.158 0.058
O 0.416 0.205 0.557
O 0.857 0.393 0.564
O 0.212 0.847 0.561
O 0.375 0.225 0.944
O 0.747 0.416 0.938
O 0.930 0.871 0.941
O 0.006 0.236 0.284
O 0.885 0.656 0.207
O 0.876 0.815 0.341
O 0.477 0.642 0.289
O 0.685 0.297 0.189
O 0.280 0.889 0.161
O 0.990 0.749 0.706
O 0.537 0.356 0.711
O 0.156 0.154 0.662
O 0.278 0.757 0.799
O 0.115 0.362 0.792
O 0.696 0.153 0.839
Cr has 6 O at 1.96–2.00 Å; Ga has 5 or 6 O at 1.87–2.07 Å; S has 4 O at 1.43–1.49 Å.
Volume 11.78 Å³/atom. Energy +46.5 meV/atom.

S54, with 34 atoms in the cell that was calculated:
R3; a 8.151, b 8.151, c 23.393, α 90.0, β 90.0, γ 120.0
Cr 3a 0.333 0.667 0.168
Cr 3a 0.000 0.000 0.308
Ga 3a 0.000 0.000 0.000
Ga 3a 0.667 0.333 0.029
S 9b 0.314 0.946 0.069
S 9b 0.354 0.389 0.266
O 9b 0.703 0.551 0.074
O 9b 0.961 0.778 0.261
O 9b 0.132 0.519 0.027
O 9b 0.533 0.814 0.308
O 9b 0.373 0.479 0.210
O 9b 0.561 0.704 0.125
O 9b 0.544 0.427 0.283
O 9b 0.785 0.874 0.052
Cr has 6 O at 1.92–2.00 Å; Ga has 6 O at 1.94–1.95 Å; S has 4 O at 1.45–1.48 Å.
Volume 13.20 Å³/atom. Energy +46.7 meV/atom.

S55, with 17 atoms in the cell that was calculated:
P1; a 4.875, b 4.946, c 9.526, α 83.4, β 86.1, γ 62.7
Cr 0.281 0.359 0.136
Ga 0.773 0.872 0.636
S 0.935 0.988 0.303
S 0.112 0.244 0.663
S 0.626 0.731 0.972
O 0.374 0.079 0.565
O 0.933 0.668 0.018
O 0.983 0.035 0.726
O 0.865 0.492 0.573
O 0.383 0.011 0.024
O 0.567 0.469 0.020
O 0.617 0.763 0.817
O 0.997 0.245 0.250
O 0.176 0.698 0.257
O 0.627 0.052 0.258
O 0.940 0.967 0.457
O 0.206 0.371 0.766
Cr has 6 O at 1.94–2.00 Å; Ga has 5 O at 1.86–1.95 Å; S has 4 O at 1.43–1.49 Å.
Volume 11.93 Å³/atom. Energy +47.4 meV/atom.

S56, with 17 atoms in the cell that was calculated:
P1; a 4.920, b 4.920, c 9.527, α 84.9, β 84.8, γ 62.9
Cr 0.277 0.365 0.137
Ga 0.785 0.865 0.638
S 0.922 0.003 0.303
S 0.141 0.220 0.666
S 0.633 0.726 0.973
O 0.396 0.014 0.571
O 0.920 0.481 0.024
O 0.972 0.049 0.730
O 0.933 0.475 0.572
O 0.173 0.072 0.249
O 0.575 0.026 0.019
O 0.649 0.730 0.819
O 0.982 0.702 0.258
O 0.377 0.661 0.023
O 0.627 0.246 0.259
O 0.919 0.993 0.457
O 0.253 0.331 0.769
Cr has 6 O at 1.95–2.01 Å; Ga has 5 O at 1.86–1.96 Å; S has 4 O at 1.42–1.50 Å.
Volume 12.01 Å³/atom. Energy +47.7 meV/atom.

S57, with 17 atoms in the cell that was calculated:
P1; a 4.915, b 4.951, c 9.509, α 78.7, β 81.6, γ 64.4
Cr 0.622 0.727 0.863
Ga 0.148 0.218 0.366
S 0.000 0.135 0.702
S 0.800 0.855 0.332
S 0.245 0.318 0.022
O 0.036 0.599 0.419
O 0.376 0.997 0.004
O 0.926 0.083 0.278
O 0.532 0.993 0.433
O 0.860 0.967 0.807
O 0.921 0.447 0.000
O 0.291 0.342 0.168
O 0.324 0.015 0.724
O 0.390 0.481 0.917
O 0.853 0.459 0.716
O 0.969 0.103 0.555
O 0.721 0.755 0.221
Cr has 6 O at 1.95–1.99 Å; Ga has 5 O at 1.86–1.99 Å; S has 4 O at 1.41–1.49 Å.
Volume 12.02 Å³/atom. Energy +47.8 meV/atom.

S58, with 34 atoms in the cell that was calculated:
P1; a 4.920, b 4.920, c 18.897, α 92.5, β 92.7, γ 118.8
Cr 0.781 0.195 0.751
Cr 0.588 0.386 0.250
Ga 0.361 0.632 0.501
Ga 0.016 0.949 0.000
S 0.955 0.936 0.502
S 0.712 0.355 0.999
S 0.143 0.888 0.834
S 0.897 0.024 0.167
S 0.420 0.503 0.667
S 0.281 0.752 0.334
O 0.076 0.571 0.812
O 0.880 0.935 0.811
O 0.429 0.122 0.807
O 0.851 0.281 0.194
O 0.657 0.726 0.189
O 0.211 0.083 0.190
O 0.484 0.819 0.689
O 0.683 0.459 0.691
O 0.132 0.268 0.694
O 0.333 0.492 0.311
O 0.524 0.045 0.310
O 0.971 0.692 0.307
O 0.643 0.546 0.952
O 0.803 0.149 0.959
O 0.193 0.929 0.912
O 0.440 0.179 0.040
O 0.986 0.579 0.045
O 0.863 0.011 0.089
O 0.161 0.845 0.542
O 0.764 0.006 0.549
O 0.383 0.456 0.589
O 0.132 0.209 0.461
O 0.731 0.662 0.456
O 0.298 0.785 0.412
Cr has 6 O at 1.95–1.99 Å; Ga has 6 O at 1.91–2.08 Å; S has 4 O at 1.46–1.48 Å.
Volume 11.74 Å³/atom. Energy +47.9 meV/atom.

S59, with 34 atoms in the cell that was calculated:
P1; a 7.946, b 8.003, c 8.830, α 91.5, β 116.4, γ 118.6
Cr 0.976 0.496 0.502
Cr 0.962 0.994 0.000
Ga 0.544 0.278 0.865
Ga 0.377 0.684 0.131
S 0.147 0.294 0.792
S 0.806 0.693 0.214
S 0.183 0.396 0.301
S 0.481 0.890 0.701
S 0.491 0.114 0.186
S 0.910 0.611 0.810
O 0.409 0.032 0.703
O 0.547 0.964 0.235
O 0.299 0.298 0.736
O 0.781 0.408 0.823
O 0.242 0.591 0.259
O 0.640 0.681 0.256
O 0.150 0.704 0.940
O 0.055 0.249 0.124
O 0.702 0.528 0.061
O 0.291 0.688 0.671
O 0.503 0.140 0.026
O 0.284 0.460 0.955
O 0.978 0.690 0.372
O 0.649 0.299 0.333
O 0.548 0.896 0.576
O 0.978 0.311 0.648
O 0.016 0.356 0.352
O 0.876 0.596 0.633
O 0.913 0.885 0.183
O 0.371 0.398 0.430
O 0.266 0.042 0.148
O 0.662 0.942 0.888
O 0.832 0.730 0.845
O 0.039 0.105 0.825
Cr has 6 O at 1.91–2.00 Å; Ga has 5 O at 1.82–2.01 Å; S has 4 O at 1.41–1.51 Å.
Volume 12.37 Å³/atom. Energy +48.0 meV/atom.

S60, with 34 atoms in the cell that was calculated:
R3; a 8.175, b 8.175, c 23.291, α 90.0, β 90.0, γ 120.0
Cr 3a 0.000 0.000 0.002
Cr 3a 0.667 0.333 0.029
Ga 3a 0.333 0.667 0.168
Ga 3a 0.000 0.000 0.307
S 9b 0.351 0.963 0.267
S 9b 0.313 0.369 0.071
O 9b 0.968 0.183 0.261
O 9b 0.701 0.148 0.076
O 9b 0.534 0.719 0.310
O 9b 0.135 0.617 0.028
O 9b 0.295 0.443 0.126
O 9b 0.110 0.480 0.211
O 9b 0.124 0.216 0.055
O 9b 0.883 0.421 0.283
Cr has 6 O at 1.92–2.00 Å; Ga has 6 O at 1.94–1.97 Å; S has 4 O at 1.45–1.48 Å.
Volume 13.22 Å³/atom. Energy +48.1 meV/atom.

S61, with 51 atoms in the cell that was calculated:
P1; a 4.812, b 11.205, c 11.934, α 109.5, β 92.7, γ 99.5
Cr 0.301 0.533 0.373
Cr 0.303 0.038 0.379
Cr 0.632 0.198 0.040
Ga 0.967 0.865 0.707
Ga 0.967 0.369 0.710
Ga 0.634 0.702 0.042
S 0.439 0.847 0.522
S 0.732 0.895 0.236
S 0.165 0.219 0.228
S 0.101 0.178 0.852
S 0.398 0.231 0.572
S 0.833 0.551 0.560
S 0.769 0.512 0.185
S 0.065 0.563 0.903
S 0.497 0.884 0.892
O 0.518 0.775 0.207
O 0.625 0.500 0.454
O 0.875 0.878 0.127
O 0.946 0.909 0.335
O 0.153 0.841 0.561
O 0.795 0.677 0.641
O 0.119 0.131 0.295
O 0.477 0.720 0.445
O 0.119 0.559 0.522
O 0.980 0.569 0.291
O 0.482 0.934 0.454
O 0.580 0.003 0.262
O 0.182 0.112 0.542
O 0.287 0.832 0.786
O 0.545 0.213 0.463
O 0.613 0.247 0.670
O 0.816 0.172 0.891
O 0.460 0.011 0.971
O 0.786 0.460 0.624
O 0.143 0.051 0.776
O 0.782 0.890 0.853
O 0.651 0.901 0.627
O 0.142 0.263 0.780
O 0.247 0.340 0.598
O 0.855 0.443 0.875
O 0.955 0.165 0.121
O 0.207 0.547 0.794
O 0.283 0.580 0.002
O 0.484 0.506 0.224
O 0.127 0.346 0.306
O 0.451 0.794 0.957
O 0.810 0.384 0.110
O 0.450 0.225 0.189
O 0.313 0.235 0.957
O 0.810 0.596 0.113
O 0.910 0.671 0.930
Cr has 6 O at 1.95–2.01 Å; Ga has 6 O at 1.92–2.03 Å; S has 4 O at 1.46–1.48 Å.
Volume 11.66 Å³/atom. Energy +48.2 meV/atom.

S62, with 34 atoms in the cell that was calculated:
P1; a 7.928, b 8.032, c 8.664, α 63.4, β 65.9, γ 61.2
Cr 0.678 0.687 0.967
Cr 0.185 0.203 0.438
Ga 0.998 0.976 0.048
Ga 0.433 0.382 0.823
S 0.073 0.372 0.778
S 0.821 0.067 0.729
S 0.378 0.805 0.758
S 0.881 0.587 0.256
S 0.306 0.875 0.258
S 0.557 0.300 0.159
O 0.442 0.238 0.340
O 0.750 0.549 0.426
O 0.351 0.716 0.415
O 0.767 0.181 0.152
O 0.145 0.868 0.217
O 0.859 0.801 0.176
O 0.490 0.605 0.732
O 0.194 0.470 0.777
O 0.610 0.193 0.714
O 0.204 0.792 0.909
O 0.859 0.119 0.850
O 0.125 0.174 0.914
O 0.236 0.079 0.269
O 0.486 0.268 0.043
O 0.093 0.462 0.263
O 0.851 0.536 0.125
O 0.522 0.513 0.101
O 0.481 0.871 0.099
O 0.949 0.116 0.552
O 0.321 0.949 0.597
O 0.125 0.353 0.604
O 0.865 0.499 0.822
O 0.514 0.851 0.791
O 0.843 0.858 0.798
Cr has 6 O at 1.91–2.05 Å; Ga has 4 or 6 O at 1.81–2.01 Å; S has 4 O at 1.42–1.50 Å.
Volume 12.32 Å³/atom. Energy +48.2 meV/atom.

S63, with 34 atoms in the cell that was calculated:
Cc; a 5.007, b 8.462, c 18.921, α 90.0, β 94.9, γ 90.0
Cr 4a 0.511 0.405 0.000
Ga 4a 0.527 0.160 0.750
S 4a 0.976 0.015 0.752
S 4a 0.539 0.741 0.084
S 4a 0.484 0.932 0.416
O 4a 0.709 0.868 0.059
O 4a 0.127 0.089 0.057
O 4a 0.255 0.770 0.061
O 4a 0.397 0.776 0.440
O 4a 0.768 0.958 0.440
O 4a 0.316 0.057 0.443
O 4a 0.201 0.937 0.211
O 4a 0.728 0.010 0.206
O 4a 0.574 0.732 0.161
O 4a 0.533 0.634 0.292
O 4a 0.416 0.354 0.299
O 4a 0.448 0.940 0.339
Cr has 6 O at 1.95–1.98 Å; Ga has 6 O at 1.91–2.08 Å; S has 4 O at 1.46–1.48 Å.
Volume 11.75 Å³/atom. Energy +48.2 meV/atom.

S64, with 51 atoms in the cell that was calculated:
P1; a 4.812, b 11.205, c 11.933, α 109.5, β 92.7, γ 99.5
Cr 0.300 0.532 0.374
Cr 0.969 0.370 0.712
Cr 0.634 0.198 0.040
Ga 0.302 0.034 0.376
Ga 0.968 0.866 0.706
Ga 0.635 0.702 0.043
S 0.439 0.846 0.520
S 0.732 0.896 0.237
S 0.166 0.217 0.227
S 0.103 0.179 0.853
S 0.398 0.228 0.569
S 0.832 0.553 0.562
S 0.768 0.512 0.186
S 0.066 0.564 0.905
S 0.498 0.883 0.891
O 0.522 0.776 0.209
O 0.623 0.499 0.455
O 0.872 0.880 0.127
O 0.951 0.912 0.334
O 0.154 0.841 0.560
O 0.794 0.680 0.640
O 0.119 0.127 0.292
O 0.477 0.718 0.445
O 0.117 0.558 0.523
O 0.981 0.568 0.291
O 0.480 0.930 0.449
O 0.578 0.004 0.264
O 0.185 0.108 0.540
O 0.287 0.832 0.786
O 0.544 0.211 0.460
O 0.611 0.243 0.668
O 0.817 0.172 0.891
O 0.461 0.009 0.972
O 0.785 0.465 0.629
O 0.144 0.052 0.776
O 0.783 0.890 0.852
O 0.652 0.902 0.626
O 0.146 0.266 0.784
O 0.245 0.337 0.594
O 0.850 0.444 0.876
O 0.958 0.165 0.120
O 0.212 0.545 0.796
O 0.281 0.580 0.004
O 0.484 0.506 0.225
O 0.127 0.344 0.306
O 0.454 0.792 0.955
O 0.809 0.384 0.110
O 0.452 0.224 0.189
O 0.313 0.233 0.959
O 0.809 0.596 0.114
O 0.914 0.672 0.931
Cr has 6 O at 1.94–2.01 Å; Ga has 6 O at 1.92–2.03 Å; S has 4 O at 1.46–1.48 Å.
Volume 11.66 Å³/atom. Energy +48.3 meV/atom.

S65, with 34 atoms in the cell that was calculated:
P-1; a 8.051, b 8.264, c 8.298, α 61.6, β 62.1, γ 89.3
Cr 1e 0.500 0.500 0.000
Cr 1a 0.000 0.000 0.000
Ga 2i 0.289 0.887 0.419
S 2i 0.643 0.782 0.496
S 2i 0.101 0.232 0.177
S 2i 0.271 0.767 0.127
O 2i 0.367 0.813 0.224
O 2i 0.463 0.745 0.500
O 2i 0.050 0.726 0.668
O 2i 0.844 0.935 0.709
O 2i 0.336 0.037 0.511
O 2i 0.432 0.740 0.962
O 2i 0.765 0.053 0.001
O 2i 0.367 0.376 0.314
O 2i 0.104 0.609 0.280
O 2i 0.265 0.403 0.019
O 2i 0.185 0.199 0.692
O 2i 0.020 0.196 0.068
Cr has 6 O at 1.93–1.99 Å; Ga has 5 O at 1.83–1.99 Å; S has 4 O at 1.41–1.51 Å.
Volume 12.15 Å³/atom. Energy +48.4 meV/atom.

S66, with 51 atoms in the cell that was calculated:
P1; a 4.808, b 10.046, c 13.346, α 105.2, β 100.3, γ 100.4
Cr 0.036 0.853 0.166
Cr 0.701 0.850 0.500
Cr 0.205 0.351 0.507
Ga 0.871 0.352 0.839
Ga 0.537 0.352 0.171
Ga 0.369 0.853 0.833
S 0.844 0.685 0.908
S 0.969 0.354 0.033
S 0.893 0.019 0.757
S 0.510 0.685 0.242
S 0.635 0.352 0.365
S 0.561 0.020 0.089
S 0.177 0.683 0.578
S 0.302 0.351 0.701
S 0.228 0.018 0.424
O 0.842 0.435 0.115
O 0.398 0.973 0.161
O 0.159 0.271 0.076
O 0.141 0.446 0.986
O 0.247 0.739 0.237
O 0.053 0.974 0.313
O 0.987 0.174 0.792
O 0.018 0.732 0.018
O 0.826 0.966 0.094
O 0.675 0.730 0.170
O 0.748 0.530 0.871
O 0.727 0.262 0.943
O 0.510 0.435 0.446
O 0.063 0.971 0.496
O 0.820 0.268 0.407
O 0.811 0.444 0.318
O 0.914 0.738 0.572
O 0.717 0.971 0.647
O 0.655 0.175 0.124
O 0.686 0.731 0.353
O 0.492 0.964 0.429
O 0.341 0.726 0.504
O 0.413 0.530 0.206
O 0.391 0.262 0.275
O 0.178 0.434 0.782
O 0.729 0.973 0.830
O 0.490 0.268 0.744
O 0.479 0.441 0.652
O 0.580 0.739 0.901
O 0.383 0.973 0.978
O 0.325 0.174 0.462
O 0.355 0.732 0.688
O 0.159 0.966 0.764
O 0.011 0.730 0.835
O 0.080 0.528 0.544
O 0.056 0.261 0.611
Cr has 6 O at 1.95–2.01 Å; Ga has 6 O at 1.92–2.03 Å; S has 4 O at 1.46–1.48 Å.
Volume 11.65 Å³/atom. Energy +48.6 meV/atom.

S67, with 51 atoms in the cell that was calculated:
P1; a 4.806, b 10.046, c 13.349, α 105.1, β 100.3, γ 100.4
Cr 0.039 0.852 0.167
Cr 0.875 0.352 0.841
Cr 0.371 0.851 0.832
Ga 0.707 0.853 0.500
Ga 0.539 0.352 0.172
Ga 0.208 0.353 0.505
S 0.847 0.684 0.910
S 0.971 0.352 0.034
S 0.898 0.019 0.757
S 0.513 0.684 0.243
S 0.640 0.352 0.366
S 0.563 0.019 0.090
S 0.181 0.686 0.575
S 0.305 0.353 0.699
S 0.231 0.019 0.424
O 0.845 0.435 0.115
O 0.400 0.974 0.163
O 0.157 0.269 0.078
O 0.148 0.442 0.986
O 0.249 0.739 0.238
O 0.055 0.972 0.314
O 0.995 0.174 0.795
O 0.024 0.733 0.021
O 0.829 0.967 0.096
O 0.678 0.729 0.170
O 0.749 0.529 0.876
O 0.725 0.262 0.944
O 0.513 0.433 0.448
O 0.066 0.973 0.497
O 0.830 0.270 0.410
O 0.812 0.444 0.318
O 0.917 0.740 0.568
O 0.722 0.975 0.646
O 0.655 0.175 0.124
O 0.689 0.731 0.353
O 0.496 0.965 0.430
O 0.349 0.732 0.503
O 0.415 0.529 0.207
O 0.397 0.260 0.277
O 0.181 0.436 0.780
O 0.733 0.972 0.829
O 0.490 0.268 0.741
O 0.480 0.445 0.651
O 0.583 0.739 0.904
O 0.386 0.972 0.979
O 0.327 0.174 0.460
O 0.355 0.732 0.685
O 0.162 0.965 0.762
O 0.011 0.727 0.837
O 0.085 0.531 0.537
O 0.060 0.263 0.609
Cr has 6 O at 1.95–2.01 Å; Ga has 6 O at 1.92–2.02 Å; S has 4 O at 1.46–1.48 Å.
Volume 11.65 Å³/atom. Energy +48.6 meV/atom.

S68, with 51 atoms in the cell that was calculated:
P1; a 4.806, b 9.536, c 13.347, α 97.5, β 100.3, γ 93.6
Cr 0.196 0.853 0.452
Cr 0.025 0.353 0.611
Cr 0.530 0.852 0.118
Ga 0.863 0.853 0.785
Ga 0.695 0.352 0.947
Ga 0.361 0.352 0.280
S 0.943 0.684 0.986
S 0.596 0.353 0.753
S 0.449 0.019 0.916
S 0.275 0.686 0.654
S 0.930 0.353 0.418
S 0.781 0.020 0.584
S 0.610 0.684 0.320
S 0.263 0.352 0.085
S 0.116 0.020 0.251
O 0.775 0.437 0.700
O 0.584 0.973 0.829
O 0.354 0.269 0.683
O 0.480 0.444 0.832
O 0.575 0.741 0.679
O 0.927 0.975 0.679
O 0.458 0.174 0.933
O 0.799 0.731 0.891
O 0.148 0.965 0.892
O 0.138 0.731 0.741
O 0.937 0.529 0.971
O 0.781 0.263 0.813
O 0.110 0.435 0.364
O 0.914 0.973 0.496
O 0.687 0.270 0.347
O 0.814 0.444 0.496
O 0.910 0.739 0.344
O 0.262 0.973 0.346
O 0.788 0.176 0.598
O 0.131 0.734 0.559
O 0.481 0.966 0.561
O 0.474 0.729 0.407
O 0.268 0.531 0.637
O 0.116 0.264 0.478
O 0.446 0.433 0.031
O 0.248 0.974 0.163
O 0.019 0.270 0.014
O 0.152 0.445 0.163
O 0.243 0.739 0.010
O 0.593 0.971 0.011
O 0.126 0.175 0.268
O 0.465 0.731 0.225
O 0.815 0.967 0.228
O 0.809 0.729 0.074
O 0.603 0.529 0.304
O 0.444 0.260 0.145
Cr has 6 O at 1.95–2.01 Å; Ga has 6 O at 1.92–2.03 Å; S has 4 O at 1.46–1.48 Å.
Volume 11.65 Å³/atom. Energy +48.7 meV/atom.

S69, with 34 atoms in the cell that was calculated:
P1; a 4.807, b 4.995, c 18.864, α 88.1, β 86.4, γ 61.2
Cr 0.997 0.503 0.500
Cr 0.069 0.860 0.750
Ga 0.496 0.502 0.000
Ga 0.926 0.142 0.250
S 0.218 0.557 0.249
S 0.781 0.435 0.750
S 0.304 0.847 0.584
S 0.847 0.845 0.917
S 0.690 0.159 0.416
S 0.145 0.160 0.083
O 0.618 0.793 0.556
O 0.249 0.597 0.562
O 0.056 0.145 0.560
O 0.589 0.786 0.944
O 0.152 0.597 0.939
O 0.792 0.144 0.940
O 0.375 0.214 0.443
O 0.745 0.409 0.437
O 0.937 0.861 0.440
O 0.403 0.219 0.056
O 0.840 0.408 0.061
O 0.200 0.862 0.059
O 0.725 0.226 0.706
O 0.893 0.619 0.707
O 0.308 0.845 0.661
O 0.047 0.225 0.794
O 0.486 0.617 0.793
O 0.846 0.842 0.839
O 0.266 0.762 0.296
O 0.104 0.367 0.290
O 0.688 0.159 0.338
O 0.965 0.763 0.203
O 0.522 0.369 0.209
O 0.146 0.161 0.161
Cr has 6 O at 1.95–1.99 Å; Ga has 6 O at 1.91–2.03 Å; S has 4 O at 1.46–1.49 Å.
Volume 11.66 Å³/atom. Energy +48.8 meV/atom.

S70, with 34 atoms in the cell that was calculated:
P1; a 7.916, b 8.059, c 8.647, α 63.4, β 66.0, γ 61.1
Cr 0.001 0.008 0.959
Cr 0.814 0.786 0.564
Ga 0.566 0.606 0.181
Ga 0.321 0.301 0.031
S 0.179 0.922 0.274
S 0.617 0.186 0.242
S 0.927 0.614 0.225
S 0.693 0.113 0.743
S 0.442 0.688 0.844
S 0.117 0.404 0.748
O 0.906 0.529 0.740
O 0.761 0.909 0.733
O 0.512 0.720 0.960
O 0.135 0.489 0.179
O 0.476 0.145 0.209
O 0.477 0.476 0.902
O 0.141 0.869 0.153
O 0.790 0.198 0.090
O 0.871 0.812 0.090
O 0.855 0.119 0.784
O 0.232 0.808 0.849
O 0.139 0.191 0.824
O 0.647 0.270 0.586
O 0.557 0.749 0.662
O 0.250 0.445 0.579
O 0.049 0.875 0.451
O 0.675 0.037 0.402
O 0.877 0.632 0.399
O 0.157 0.131 0.205
O 0.518 0.118 0.902
O 0.143 0.451 0.884
O 0.805 0.516 0.227
O 0.390 0.795 0.290
O 0.509 0.383 0.271
Cr has 6 O at 1.91–2.05 Å; Ga has 4 or 6 O at 1.81–2.04 Å; S has 4 O at 1.42–1.50 Å.
Volume 12.32 Å³/atom. Energy +48.9 meV/atom.

S71, with 34 atoms in the cell that was calculated:
P1; a 4.805, b 4.992, c 18.938, α 92.5, β 93.7, γ 118.8
Cr 0.717 0.419 0.072
Cr 0.960 0.152 0.322
Ga 0.218 0.921 0.572
Ga 0.460 0.656 0.822
S 0.082 0.105 0.156
S 0.673 0.577 0.322
S 0.852 0.231 0.489
S 0.583 0.611 0.655
S 0.167 0.070 0.821
S 0.351 0.733 0.988
O 0.755 0.378 0.280
O 0.419 0.492 0.011
O 0.407 0.411 0.365
O 0.587 0.771 0.278
O 0.378 0.148 0.128
O 0.616 0.040 0.011
O 0.798 0.200 0.411
O 0.818 0.798 0.132
O 0.054 0.690 0.015
O 0.013 0.347 0.133
O 0.139 0.136 0.233
O 0.969 0.803 0.366
O 0.253 0.865 0.781
O 0.923 0.992 0.512
O 0.892 0.898 0.862
O 0.088 0.258 0.775
O 0.881 0.659 0.628
O 0.113 0.539 0.512
O 0.299 0.703 0.910
O 0.322 0.303 0.632
O 0.554 0.184 0.516
O 0.510 0.851 0.633
O 0.638 0.642 0.733
O 0.453 0.293 0.867
Cr has 6 O at 1.95–2.00 Å; Ga has 6 O at 1.91–2.04 Å; S has 4 O at 1.46–1.49 Å.
Volume 11.65 Å³/atom. Energy +49.0 meV/atom.

S72, with 34 atoms in the cell that was calculated:
P1; a 4.996, b 8.446, c 9.528, α 88.4, β 80.7, γ 87.5
Cr 0.523 0.198 0.841
Cr 0.265 0.944 0.340
Ga 0.024 0.698 0.841
Ga 0.767 0.446 0.341
S 0.078 0.035 0.674
S 0.330 0.302 0.338
S 0.470 0.859 0.008
S 0.579 0.538 0.674
S 0.832 0.799 0.343
S 0.967 0.363 0.008
O 0.535 0.270 0.432
O 0.760 0.834 0.954
O 0.933 0.935 0.250
O 0.574 0.852 0.428
O 0.165 0.875 0.719
O 0.306 0.738 0.961
O 0.440 0.848 0.164
O 0.237 0.156 0.725
O 0.381 0.018 0.963
O 0.787 0.060 0.724
O 0.119 0.048 0.518
O 0.318 0.159 0.255
O 0.049 0.764 0.430
O 0.257 0.337 0.954
O 0.430 0.439 0.248
O 0.063 0.350 0.421
O 0.665 0.378 0.719
O 0.804 0.241 0.961
O 0.936 0.352 0.163
O 0.736 0.659 0.725
O 0.881 0.522 0.963
O 0.286 0.563 0.723
O 0.622 0.551 0.518
O 0.811 0.657 0.261
Cr has 6 O at 1.94–2.00 Å; Ga has 6 O at 1.91–2.03 Å; S has 4 O at 1.46–1.48 Å.
Volume 11.66 Å³/atom. Energy +49.1 meV/atom.

S73, with 34 atoms in the cell that was calculated:
P1; a 5.000, b 8.439, c 10.018, α 72.0, β 80.3, γ 87.5
Cr 0.717 0.831 0.662
Cr 0.979 0.584 0.160
Ga 0.480 0.084 0.161
Ga 0.226 0.332 0.660
S 0.929 0.860 0.329
S 0.285 0.685 0.664
S 0.527 0.810 0.994
S 0.432 0.359 0.327
S 0.789 0.188 0.658
S 0.033 0.308 0.993
O 0.385 0.852 0.573
O 0.111 0.439 0.046
O 0.992 0.124 0.753
O 0.777 0.073 0.575
O 0.754 0.005 0.284
O 0.745 0.263 0.039
O 0.570 0.878 0.838
O 0.215 0.904 0.278
O 0.205 0.162 0.039
O 0.349 0.225 0.277
O 0.891 0.795 0.484
O 0.024 0.706 0.748
O 0.891 0.355 0.568
O 0.609 0.941 0.048
O 0.500 0.621 0.752
O 0.269 0.570 0.580
O 0.260 0.504 0.282
O 0.239 0.766 0.042
O 0.082 0.376 0.837
O 0.720 0.402 0.274
O 0.698 0.664 0.038
O 0.847 0.726 0.278
O 0.397 0.296 0.482
O 0.521 0.210 0.739
Cr has 6 O at 1.94–1.99 Å; Ga has 6 O at 1.91–2.03 Å; S has 4 O at 1.46–1.48 Å.
Volume 11.66 Å³/atom. Energy +49.1 meV/atom.

S74, with 34 atoms in the cell that was calculated:
P1; a 8.222, b 8.320, c 8.469, α 118.6, β 90.6, γ 118.9
Cr 0.481 0.984 0.452
Cr 0.704 0.409 0.085
Ga 0.987 0.023 0.973
Ga 0.205 0.417 0.596
S 0.806 0.903 0.258
S 0.880 0.366 0.758
S 0.296 0.187 0.764
S 0.096 0.502 0.273
S 0.587 0.892 0.773
S 0.380 0.205 0.277
O 0.699 0.285 0.624
O 0.627 0.889 0.288
O 0.146 0.038 0.809
O 0.239 0.693 0.272
O 0.889 0.190 0.733
O 0.805 0.877 0.071
O 0.300 0.042 0.579
O 0.066 0.311 0.094
O 0.185 0.054 0.133
O 0.523 0.872 0.599
O 0.756 0.870 0.771
O 0.441 0.068 0.281
O 0.979 0.114 0.404
O 0.882 0.506 0.953
O 0.373 0.342 0.464
O 0.636 0.099 0.943
O 0.521 0.353 0.230
O 0.427 0.712 0.779
O 0.910 0.482 0.276
O 0.247 0.330 0.758
O 0.049 0.515 0.727
O 0.806 0.726 0.253
O 0.168 0.509 0.434
O 0.487 0.331 0.908
Cr has 6 O at 1.93–2.00 Å; Ga has 5 or 6 O at 1.83–1.98 Å; S has 4 O at 1.42–1.50 Å.
Volume 12.43 Å³/atom. Energy +49.3 meV/atom.

S75, with 34 atoms in the cell that was calculated:
P1; a 8.236, b 8.334, c 8.430, α 119.1, β 90.6, γ 118.8
Cr 0.707 0.407 0.092
Cr 0.203 0.409 0.596
Ga 0.983 0.021 0.965
Ga 0.482 0.985 0.451
S 0.811 0.906 0.259
S 0.871 0.364 0.756
S 0.284 0.168 0.761
S 0.105 0.503 0.269
S 0.581 0.890 0.776
S 0.390 0.211 0.285
O 0.685 0.286 0.628
O 0.660 0.950 0.301
O 0.112 0.009 0.780
O 0.275 0.680 0.270
O 0.880 0.185 0.723
O 0.822 0.874 0.071
O 0.294 0.032 0.574
O 0.043 0.303 0.078
O 0.217 0.109 0.133
O 0.515 0.874 0.604
O 0.743 0.857 0.766
O 0.395 0.032 0.272
O 0.001 0.090 0.405
O 0.877 0.505 0.954
O 0.388 0.353 0.476
O 0.645 0.103 0.954
O 0.568 0.356 0.265
O 0.418 0.717 0.786
O 0.944 0.533 0.286
O 0.259 0.335 0.770
O 0.037 0.510 0.721
O 0.756 0.705 0.246
O 0.154 0.481 0.419
O 0.459 0.285 0.917
Cr has 6 O at 1.95–1.99 Å; Ga has 5 or 6 O at 1.83–2.00 Å; S has 4 O at 1.42–1.50 Å.
Volume 12.34 Å³/atom. Energy +49.3 meV/atom.

S76, with 17 atoms in the cell that was calculated:
P1; a 4.880, b 4.895, c 9.573, α 93.6, β 102.0, γ 114.6
Cr 0.726 0.335 0.147
Ga 0.233 0.339 0.646
S 0.178 0.035 0.308
S 0.630 0.996 0.691
S 0.273 0.634 0.987
O 0.805 0.210 0.601
O 0.394 0.967 0.015
O 0.829 0.949 0.807
O 0.420 0.708 0.585
O 0.980 0.119 0.200
O 0.948 0.490 0.997
O 0.274 0.545 0.839
O 0.504 0.189 0.301
O 0.467 0.544 0.094
O 0.065 0.702 0.282
O 0.164 0.121 0.455
O 0.432 0.126 0.738
Cr has 6 O at 1.95–2.00 Å; Ga has 5 O at 1.84–1.98 Å; S has 4 O at 1.42–1.50 Å.
Volume 11.80 Å³/atom. Energy +49.3 meV/atom.

S77, with 34 atoms in the cell that was calculated:
P1; a 8.224, b 8.304, c 8.513, α 118.5, β 90.7, γ 119.1
Cr 0.701 0.405 0.079
Cr 0.200 0.411 0.588
Ga 0.987 0.020 0.973
Ga 0.482 0.981 0.451
S 0.797 0.898 0.254
S 0.879 0.367 0.759
S 0.295 0.182 0.762
S 0.096 0.503 0.273
S 0.587 0.888 0.767
S 0.375 0.194 0.269
O 0.696 0.279 0.620
O 0.615 0.877 0.283
O 0.148 0.037 0.812
O 0.240 0.696 0.273
O 0.892 0.195 0.740
O 0.798 0.878 0.071
O 0.300 0.035 0.580
O 0.075 0.314 0.101
O 0.177 0.038 0.128
O 0.527 0.864 0.592
O 0.758 0.870 0.771
O 0.439 0.063 0.280
O 0.968 0.111 0.403
O 0.877 0.508 0.950
O 0.369 0.336 0.454
O 0.633 0.096 0.935
O 0.512 0.339 0.217
O 0.427 0.708 0.774
O 0.907 0.477 0.266
O 0.242 0.320 0.749
O 0.047 0.518 0.728
O 0.802 0.722 0.249
O 0.164 0.517 0.440
O 0.488 0.335 0.905
Cr has 6 O at 1.93–2.00 Å; Ga has 5 or 6 O at 1.84–1.99 Å; S has 4 O at 1.42–1.50 Å.
Volume 12.45 Å³/atom. Energy +49.3 meV/atom.

S78, with 34 atoms in the cell that was calculated:
P1; a 8.207, b 8.311, c 8.500, α 118.2, β 90.7, γ 119.1
Cr 0.369 0.750 0.075
Cr 0.649 0.317 0.936
Ga 0.872 0.745 0.567
Ga 0.156 0.359 0.459
S 0.756 0.226 0.255
S 0.466 0.524 0.250
S 0.049 0.705 0.247
S 0.547 0.536 0.756
S 0.969 0.236 0.742
S 0.260 0.837 0.758
O 0.243 0.651 0.589
O 0.350 0.379 0.613
O 0.971 0.214 0.558
O 0.398 0.030 0.757
O 0.787 0.215 0.770
O 0.613 0.407 0.768
O 0.219 0.857 0.218
O 0.927 0.208 0.258
O 0.318 0.378 0.299
O 0.868 0.617 0.107
O 0.471 0.378 0.068
O 0.696 0.204 0.079
O 0.974 0.060 0.738
O 0.066 0.803 0.750
O 0.685 0.680 0.702
O 0.540 0.678 0.939
O 0.329 0.856 0.927
O 0.141 0.448 0.890
O 0.659 0.672 0.393
O 0.045 0.845 0.437
O 0.801 0.432 0.422
O 0.596 0.045 0.260
O 0.063 0.535 0.230
O 0.416 0.664 0.239
Cr has 6 O at 1.92–1.99 Å; Ga has 5 or 6 O at 1.84–2.03 Å; S has 4 O at 1.42–1.50 Å.
Volume 12.46 Å³/atom. Energy +49.6 meV/atom.

S79, with 34 atoms in the cell that was calculated:
P1; a 7.938, b 8.050, c 8.645, α 63.0, β 65.9, γ 61.1
Cr 0.338 0.360 0.940
Cr 0.656 0.653 0.017
Ga 0.901 0.954 0.166
Ga 0.150 0.138 0.552
S 0.778 0.040 0.825
S 0.456 0.757 0.725
S 0.028 0.467 0.725
S 0.515 0.270 0.257
S 0.958 0.531 0.226
S 0.261 0.967 0.209
O 0.211 0.987 0.381
O 0.385 0.223 0.434
O 0.019 0.383 0.387
O 0.468 0.840 0.164
O 0.820 0.487 0.194
O 0.493 0.480 0.187
O 0.098 0.263 0.717
O 0.849 0.069 0.943
O 0.244 0.882 0.716
O 0.852 0.472 0.884
O 0.483 0.806 0.858
O 0.813 0.827 0.882
O 0.848 0.729 0.255
O 0.140 0.868 0.211
O 0.724 0.143 0.274
O 0.478 0.218 0.135
O 0.208 0.164 0.070
O 0.130 0.547 0.073
O 0.587 0.797 0.554
O 0.983 0.624 0.566
O 0.893 0.104 0.643
O 0.569 0.160 0.831
O 0.188 0.477 0.766
O 0.476 0.544 0.804
Cr has 6 O at 1.91–2.03 Å; Ga has 4 or 6 O at 1.81–2.09 Å; S has 4 O at 1.41–1.50 Å.
Volume 12.30 Å³/atom. Energy +49.7 meV/atom.

S80, with 34 atoms in the cell that was calculated:
P1; a 4.863, b 4.975, c 18.724, α 88.4, β 85.3, γ 62.7
Cr 0.980 0.023 0.998
Cr 0.577 0.324 0.749
Ga 0.517 0.983 0.499
Ga 0.399 0.716 0.246
S 0.286 0.897 0.749
S 0.732 0.096 0.261
S 0.605 0.665 0.079
S 0.212 0.645 0.415
S 0.355 0.381 0.916
S 0.823 0.321 0.582
O 0.729 0.823 0.031
O 0.800 0.335 0.075
O 0.290 0.739 0.061
O 0.270 0.341 0.438
O 0.457 0.712 0.438
O 0.908 0.879 0.444
O 0.231 0.219 0.964
O 0.158 0.710 0.921
O 0.669 0.307 0.936
O 0.765 0.625 0.560
O 0.578 0.255 0.560
O 0.127 0.086 0.554
O 0.008 0.918 0.211
O 0.494 0.323 0.217
O 0.593 0.763 0.153
O 0.808 0.241 0.315
O 0.600 0.895 0.291
O 0.215 0.651 0.337
O 0.991 0.084 0.790
O 0.538 0.697 0.794
O 0.369 0.288 0.842
O 0.242 0.678 0.705
O 0.408 0.076 0.706
O 0.823 0.308 0.661
Cr has 6 O at 1.95–2.01 Å; Ga has 5 or 6 O at 1.86–2.02 Å; S has 4 O at 1.42–1.49 Å.
Volume 11.79 Å³/atom. Energy +49.9 meV/atom.

S81, with 34 atoms in the cell that was calculated:
P1; a 4.871, b 4.972, c 18.734, α 88.2, β 85.2, γ 62.4
Cr 0.514 0.986 0.499
Cr 0.572 0.331 0.750
Ga 0.977 0.026 0.998
Ga 0.398 0.714 0.246
S 0.281 0.905 0.750
S 0.731 0.094 0.260
S 0.603 0.667 0.079
S 0.212 0.643 0.415
S 0.351 0.384 0.917
S 0.817 0.328 0.583
O 0.731 0.823 0.031
O 0.793 0.336 0.074
O 0.286 0.748 0.060
O 0.265 0.339 0.438
O 0.458 0.706 0.438
O 0.909 0.879 0.443
O 0.224 0.225 0.964
O 0.159 0.714 0.922
O 0.667 0.304 0.936
O 0.763 0.633 0.561
O 0.569 0.267 0.560
O 0.120 0.090 0.555
O 0.007 0.916 0.210
O 0.491 0.321 0.216
O 0.593 0.762 0.153
O 0.806 0.240 0.314
O 0.601 0.891 0.291
O 0.214 0.649 0.337
O 0.986 0.091 0.791
O 0.533 0.702 0.795
O 0.363 0.293 0.843
O 0.236 0.686 0.706
O 0.402 0.085 0.707
O 0.817 0.315 0.662
Cr has 6 O at 1.94–2.01 Å; Ga has 5 or 6 O at 1.86–1.97 Å; S has 4 O at 1.43–1.49 Å.
Volume 11.79 Å³/atom. Energy +50.1 meV/atom.

S82, with 51 atoms in the cell that was calculated:
P1; a 4.997, b 10.282, c 12.796, α 111.6, β 98.6, γ 96.5
Cr 0.808 0.646 0.586
Cr 0.153 0.146 0.254
Cr 0.141 0.646 0.252
Ga 0.485 0.145 0.920
Ga 0.483 0.645 0.919
Ga 0.818 0.145 0.588
S 0.097 0.314 0.084
S 0.663 0.648 0.156
S 0.544 0.979 0.090
S 0.431 0.312 0.752
S 0.996 0.643 0.822
S 0.872 0.979 0.758
S 0.763 0.313 0.419
S 0.329 0.646 0.490
S 0.206 0.978 0.425
O 0.747 0.556 0.216
O 0.105 0.030 0.855
O 0.479 0.733 0.219
O 0.541 0.565 0.033
O 0.342 0.259 0.049
O 0.606 0.024 0.998
O 0.493 0.823 0.047
O 0.366 0.267 0.843
O 0.622 0.030 0.792
O 0.860 0.267 0.988
O 0.503 0.467 0.797
O 0.927 0.735 0.162
O 0.082 0.552 0.883
O 0.440 0.028 0.522
O 0.801 0.725 0.883
O 0.881 0.560 0.700
O 0.676 0.257 0.716
O 0.935 0.023 0.666
O 0.812 0.823 0.715
O 0.698 0.267 0.510
O 0.957 0.029 0.459
O 0.194 0.265 0.655
O 0.831 0.468 0.464
O 0.253 0.737 0.833
O 0.415 0.556 0.553
O 0.776 0.032 0.188
O 0.144 0.732 0.552
O 0.209 0.561 0.367
O 0.010 0.260 0.385
O 0.271 0.023 0.334
O 0.145 0.823 0.381
O 0.032 0.269 0.175
O 0.292 0.027 0.123
O 0.528 0.265 0.322
O 0.168 0.469 0.129
O 0.592 0.734 0.495
Cr has 6 O at 1.94–1.99 Å; Ga has 6 O at 1.91–2.03 Å; S has 4 O at 1.46–1.49 Å.
Volume 11.65 Å³/atom. Energy +50.1 meV/atom.

S83, with 51 atoms in the cell that was calculated:
P1; a 4.993, b 10.318, c 12.775, α 111.8, β 98.7, γ 96.6
Cr 0.458 0.856 0.051
Cr 0.136 0.355 0.388
Cr 0.807 0.355 0.721
Ga 0.467 0.355 0.053
Ga 0.126 0.855 0.384
Ga 0.789 0.855 0.717
S 0.516 0.688 0.221
S 0.286 0.353 0.817
S 0.398 0.022 0.880
S 0.181 0.689 0.554
S 0.954 0.358 0.150
S 0.066 0.022 0.215
S 0.850 0.688 0.887
S 0.615 0.355 0.484
S 0.736 0.022 0.547
O 0.411 0.436 0.940
O 0.196 0.975 0.302
O 0.149 0.275 0.090
O 0.869 0.447 0.088
O 0.731 0.743 0.989
O 0.765 0.976 0.185
O 0.458 0.177 0.923
O 0.816 0.735 0.253
O 0.184 0.968 0.112
O 0.387 0.733 0.133
O 0.451 0.533 0.178
O 0.022 0.267 0.812
O 0.069 0.441 0.273
O 0.863 0.975 0.635
O 0.800 0.269 0.421
O 0.530 0.444 0.420
O 0.395 0.742 0.323
O 0.435 0.976 0.516
O 0.131 0.177 0.259
O 0.481 0.735 0.585
O 0.857 0.968 0.446
O 0.054 0.734 0.466
O 0.115 0.534 0.511
O 0.696 0.264 0.140
O 0.738 0.440 0.606
O 0.528 0.977 0.967
O 0.470 0.268 0.754
O 0.203 0.444 0.756
O 0.059 0.743 0.656
O 0.097 0.975 0.849
O 0.802 0.177 0.592
O 0.151 0.735 0.917
O 0.520 0.969 0.778
O 0.720 0.733 0.798
O 0.784 0.533 0.844
O 0.352 0.268 0.479
Cr has 6 O at 1.95–2.00 Å; Ga has 6 O at 1.91–2.03 Å; S has 4 O at 1.46–1.48 Å.
Volume 11.64 Å³/atom. Energy +50.5 meV/atom.

S84, with 51 atoms in the cell that was calculated:
P1; a 4.805, b 11.211, c 11.926, α 109.4, β 92.7, γ 99.5
Cr 0.300 0.037 0.379
Cr 0.966 0.371 0.712
Cr 0.631 0.198 0.042
Ga 0.298 0.534 0.374
Ga 0.966 0.867 0.707
Ga 0.633 0.702 0.043
S 0.437 0.847 0.521
S 0.729 0.895 0.235
S 0.163 0.220 0.230
S 0.100 0.180 0.854
S 0.396 0.229 0.571
S 0.829 0.552 0.560
S 0.769 0.513 0.187
S 0.063 0.563 0.904
S 0.496 0.884 0.892
O 0.514 0.775 0.206
O 0.618 0.500 0.454
O 0.873 0.878 0.126
O 0.943 0.909 0.334
O 0.151 0.842 0.561
O 0.793 0.679 0.639
O 0.115 0.132 0.297
O 0.475 0.720 0.445
O 0.114 0.559 0.520
O 0.984 0.570 0.292
O 0.479 0.933 0.452
O 0.576 0.003 0.260
O 0.176 0.110 0.540
O 0.285 0.833 0.786
O 0.546 0.209 0.462
O 0.607 0.243 0.670
O 0.814 0.173 0.892
O 0.460 0.010 0.973
O 0.784 0.463 0.626
O 0.141 0.053 0.777
O 0.782 0.891 0.853
O 0.649 0.902 0.627
O 0.143 0.267 0.785
O 0.247 0.338 0.594
O 0.846 0.444 0.875
O 0.956 0.167 0.123
O 0.208 0.545 0.795
O 0.279 0.578 0.002
O 0.485 0.509 0.228
O 0.126 0.347 0.307
O 0.450 0.792 0.955
O 0.808 0.385 0.113
O 0.450 0.226 0.191
O 0.310 0.234 0.960
O 0.809 0.596 0.115
O 0.911 0.672 0.931
Cr has 6 O at 1.94–2.01 Å; Ga has 6 O at 1.92–2.01 Å; S has 4 O at 1.46–1.48 Å.
Volume 11.64 Å³/atom. Energy +50.7 meV/atom.

The lowest state's formation energy from the elements is -1.727 eV per atom. It lies at -0.9 meV/atom against the lowest mixture of the competing phases that were tried.
